# Powder patterns and thermal motion: NiH2BrN, polymorph S4

DFT here is VASP in r²SCAN+rVV10.

The nominal charges in NiH2BrN are Ni +2, H +1, Br -1 and N -3.

Conventional cell of polymorph S4 at 300 K, from DFT's static cell and the learned potential's expansion by zero-point and thermal motion together
| Space group | a (Å) | b | c | α (°) | β | γ |
| --- | --- | --- | --- | --- | --- | --- |
| P-1 | 3.775 | 7.600 | 9.303 | 88.5 | 82.4 | 78.5 |

Its highest X-ray peaks from 2θ = 3.1° to 70°, simulated for a wavelength of 1.5406 Å and lines 0.12° wide, each given by the reflection that adds the most at its top, and how far the learned potential's own cell would shift that
| h k l | d (Å) | 2θ (°) | Peak's height (highest = 100) | Shift in 2θ (°) |
| --- | --- | --- | --- | --- |
| 0 1 1 | 5.795 | 15.28 | 100 | −0.04 |
| 0 2 −1 | 3.452 | 25.79 | 20 | 0.01 |
| 1 0 2 | 3.071 | 29.06 | 22 | −0.41 |
| 1 0 −2 | 2.705 | 33.09 | 34 | 0.35 |
| 1 1 3 | 2.494 | 35.98 | 23 | −0.69 |
| 0 3 −1 | 2.397 | 37.49 | 30 | 0.05 |

Mean square displacements in S4 at 300 K, in the learned potential (Å²)
| H | N | Ni | Br |
| --- | --- | --- | --- |
| 0.0522 | 0.0221 | 0.0154 | 0.0156 |

Limits and warnings
Texture, absorption, anomalous scattering and diffuse scattering are left out.
The neutron pattern is the nuclei's alone, with no magnetic lines.
In S4 44% of the rms force at 100 K isn't harmonic, so its values at that temperature and above are rough.
No separate long-range electric term is added to the phonons, so the splitting of longitudinal from transverse optical modes is missing at Γ and rough near it.
Ordinary hydrogen gives neutrons a large incoherent background, and the deuteride's strengths would differ.
